# Thermodynamic integration for F1-1: Na4SrTe2F2

Its self-consistent runs, the preliminary ones and those for corrections included. Energies and band edges depend on the cutoff and k-points, and different programs and functionals share no zero
| Program | Functional | Cutoff (eV) | Cell | Å³/atom | k-points | Energy (eV) | Pressure (GPa) | Largest force (eV/Å) |
| --- | --- | --- | --- | --- | --- | --- | --- | --- |
| VASP | r2scan+rvv10 | 600 | Na8Sr2Te4F4 | 21.994 | 12 | −216.26662 | −0.008 | 0.0085 |
| VASP | r2scan+rvv10 | 600 | Na16Sr4Te8F8 | 29.346 | 5 | −422.28837 | −0.622 | 2.3725 |
| VASP | r2scan+rvv10 | 600 | Na16Sr4Te8F8 | 24.412 | 5 | −427.17861 | −0.622 | 1.7442 |
| VASP | r2scan+rvv10 | 600 | Na16Sr4Te8F8 | 28.978 | 5 | −418.83734 | −0.221 | 3.2113 |
| VASP | r2scan+rvv10 | 600 | Na16Sr4Te8F8 | 22.553 | 5 | −431.23730 | −0.092 | 0.8173 |
| VASP | r2scan+rvv10 | 600 | Na16Sr4Te8F8 | 36.017 | 5 | −414.46949 | −0.506 | 2.4812 |
| VASP | r2scan+rvv10 | 600 | Na16Sr4Te8F8 | 28.063 | 5 | −420.16812 | −0.690 | 2.6252 |
| VASP | r2scan+rvv10 | 600 | Na16Sr4Te8F8 | 24.432 | 5 | −427.23006 | −0.783 | 1.7569 |
| VASP | r2scan+rvv10 | 600 | Na16Sr4Te8F8 | 23.078 | 5 | −429.79154 | −0.200 | 1.8652 |
| VASP | r2scan+rvv10 | 600 | Na16Sr4Te8F8 | 31.635 | 5 | −419.87398 | −1.178 | 3.9476 |
| VASP | r2scan+rvv10 | 600 | Na16Sr4Te8F8 | 23.598 | 5 | −429.46807 | −0.744 | 1.4342 |
| VASP | r2scan+rvv10 | 600 | Na16Sr4Te8F8 | 22.823 | 5 | −430.74616 | −0.465 | 0.9945 |
| VASP | r2scan+rvv10 | 600 | Na16Sr4Te8F8 | 22.440 | 5 | −430.26056 | 0.583 | 1.2536 |
| VASP | r2scan+rvv10 | 600 | Na16Sr4Te8F8 | 35.831 | 5 | −414.73320 | −1.311 | 2.5760 |
